# Excerpts of the DFT runs: Cs3ReS3F

Calculated with VASP (r²SCAN+rVV10).

The nominal charges in Cs3ReS3F are Cs +1, Re +4, S -2 and F -1.

VASP, the last line of OSZICAR for every state that had DFT:
polymorph S3, state S3, 16 atoms: 1 F= -.34201056E+03 E0= -.34201056E+03  d E =-.158847E-49
    E0 / atoms = -342.01056 / 16 = -21.37566 eV
polymorph S1, state S1, 32 atoms: 1 F= -.68400537E+03 E0= -.68400537E+03  d E =-.456808E-53
    E0 / atoms = -684.00537 / 32 = -21.37517 eV
polymorph S6, state S6, 32 atoms: 1 F= -.68398141E+03 E0= -.68398141E+03  d E =-.450126E-13
    E0 / atoms = -683.98141 / 32 = -21.37442 eV
polymorph S8, state S8, 32 atoms: 1 F= -.68396143E+03 E0= -.68396143E+03  d E =-.108093E-12
    E0 / atoms = -683.96143 / 32 = -21.37379 eV
polymorph S7, state S7, 16 atoms: 1 F= -.34197592E+03 E0= -.34197592E+03  d E =-.228842E-66
    E0 / atoms = -341.97592 / 16 = -21.37349 eV
polymorph S2, state S2, 32 atoms: 1 F= -.68390373E+03 E0= -.68390373E+03  d E =-.570255E-38
    E0 / atoms = -683.90373 / 32 = -21.37199 eV
polymorph S4, state S4, 32 atoms: 1 F= -.68387059E+03 E0= -.68387059E+03  d E =-.164660E-28
    E0 / atoms = -683.87059 / 32 = -21.37096 eV
polymorph S5, state S5, 32 atoms: 1 F= -.68386369E+03 E0= -.68386369E+03  d E =-.113235E-18
    E0 / atoms = -683.86369 / 32 = -21.37074 eV
polymorph S9, state S9, 16 atoms: 1 F= -.34192854E+03 E0= -.34192854E+03  d E =-.170984E-17
    E0 / atoms = -341.92854 / 16 = -21.37053 eV
polymorph S27, state S27, 16 atoms: 1 F= -.34186274E+03 E0= -.34186274E+03  d E =-.169794E-52
    E0 / atoms = -341.86274 / 16 = -21.36642 eV
polymorph S16, state S16, 32 atoms: 1 F= -.68372154E+03 E0= -.68372154E+03  d E =-.303486E-11
    E0 / atoms = -683.72154 / 32 = -21.36630 eV
polymorph S13, state S13, 32 atoms: 1 F= -.68366280E+03 E0= -.68366280E+03  d E =-.143939E-22
    E0 / atoms = -683.66280 / 32 = -21.36446 eV
polymorph S117, state S117, 16 atoms: 1 F= -.34174374E+03 E0= -.34174374E+03  d E =-.585769E-19
    E0 / atoms = -341.74374 / 16 = -21.35898 eV
The same for the competing phases that are in no reaction up to 1200 K:
Cs2S, 12 atoms: 1 F= -.25662268E+03 E0= -.25662268E+03  d E =-.307959E-17
    E0 / atoms = -256.62268 / 12 = -21.38522 eV
Re, 2 atoms: 1 F= -.10773512E+03 E0= -.10773164E+03  d E =-.694833E-02
    E0 / atoms = -107.73164 / 2 = -53.86582 eV
CsF (a lone molecule), 2 atoms: 1 F= -.32848645E+02 E0= -.32848645E+02  d E =-.117840E-25
    E0 / atoms = -32.84864 / 2 = -16.42432 eV
CsS2 (a lone molecule), 3 atoms: 1 F= -.42299500E+02 E0= -.42299500E+02  d E =-.193099E-17  mag=     1.0000
    E0 / atoms = -42.29950 / 3 = -14.09983 eV

VASP's OSZICAR for state S3:
       N       E                     dE             d eps       ncg     rms          rms(c)
DAV:   1    -0.342083157833E+03   -0.34208E+03   -0.41537E+00  3800   0.104E+01    0.262E+01
DAV:   2    -0.342020317658E+03    0.62840E-01   -0.30656E-01  5432   0.332E+00    0.226E+01
DAV:   3    -0.342133401089E+03   -0.11308E+00   -0.39175E-01  4176   0.304E+00    0.102E+01
DAV:   4    -0.342032333165E+03    0.10107E+00   -0.33345E-01  4384   0.265E+00    0.370E+00
DAV:   5    -0.342009499283E+03    0.22834E-01   -0.72031E-02  4208   0.137E+00    0.331E+00
DAV:   6    -0.342010630375E+03   -0.11311E-02   -0.92145E-03  4656   0.443E-01    0.716E-01
DAV:   7    -0.342010582384E+03    0.47990E-04   -0.18392E-03  5160   0.265E-01    0.745E-01
DAV:   8    -0.342010565780E+03    0.16604E-04   -0.28653E-04  4768   0.106E-01    0.183E-01
DAV:   9    -0.342010562898E+03    0.28820E-05   -0.63805E-05  4352   0.313E-02    0.515E-02
DAV:  10    -0.342010558186E+03    0.47122E-05   -0.18766E-05  3040   0.300E-02
   1 F= -.34201056E+03 E0= -.34201056E+03  d E =-.158847E-49

VASP's OUTCAR for state S3, positions and forces, with the atoms in the order F F S S S S S S Cs Cs Cs Cs Cs Cs Re Re:
 POSITION                                       TOTAL-FORCE (eV/Angst)
 -----------------------------------------------------------------------------------
      3.12114      1.97277      2.81227        -0.000183     -0.000681     -0.000494
      3.12114      5.92051      2.81227        -0.000183      0.000681     -0.000494
     -0.80492      2.24474      6.16681        -0.003691      0.002470      0.002581
      3.37332      1.69700      6.49764         0.000530     -0.004208      0.001554
     -0.80492      5.64854      6.16681        -0.003691     -0.002470      0.002581
      3.37332     -1.69700      6.49764         0.000530      0.004208      0.001554
      7.32516     -1.83090      1.70147        -0.002163      0.001513     -0.000961
      7.32516      1.83090      1.70147        -0.002163     -0.001513     -0.000961
      5.05015     -0.00000      3.57041        -0.000044     -0.000000      0.001907
      5.10762      3.94664      4.19649         0.003025      0.000000     -0.006124
      2.41298      0.00000      0.59995         0.002345      0.000000     -0.000793
      3.34530      3.94664      0.64325         0.001818      0.000000      0.000919
      1.44011      3.94664      4.06390        -0.000428      0.000000      0.000549
      1.28361     -0.00000      4.15874        -0.004246      0.000000     -0.003320
      5.28636      1.16916      7.43566         0.004271     -0.004298      0.000750
      5.28636     -1.16916      7.43566         0.004271      0.004298      0.000750
 -----------------------------------------------------------------------------------
    total drift:                                0.002931     -0.000034     -0.003004
